# More states and competing phases in DFT: Ca9Ge4Kr5O27

DFT here is VASP in r²SCAN+rVV10.

S74, as DFT relaxed it:
P1; a 5.772, b 8.267, c 17.355, α 84.6, β 90.0, γ 88.7
Ca 0.915 0.191 0.742
Ca 0.155 0.507 0.589
Ca 0.482 0.124 0.639
Ca 0.088 0.203 0.474
Ca 0.223 0.814 0.804
Ca 0.698 0.663 0.694
Ca 0.638 0.865 0.505
Ca 0.798 0.443 0.893
Ca 0.284 0.130 0.911
Ge 0.340 0.390 0.774
Ge 0.063 0.934 0.605
Ge 0.648 0.440 0.554
Ge 0.732 0.887 0.836
Kr 0.744 0.245 0.154
Kr 0.274 0.956 0.092
Kr 0.810 0.816 0.244
Kr 0.778 0.679 0.040
Kr 0.317 0.692 0.380
O 0.933 0.395 0.327
O 0.751 0.388 0.651
O 0.302 0.985 0.544
O 0.650 0.944 0.738
O 0.101 0.337 0.835
O 0.579 0.284 0.821
O 0.274 0.126 0.279
O 0.769 0.072 0.403
O 0.249 0.316 0.689
O 0.352 0.548 0.204
O 0.482 0.899 0.892
O 0.378 0.597 0.759
O 0.205 0.504 0.161
O 0.410 0.323 0.530
O 0.895 0.437 0.497
O 0.083 0.329 0.996
O 0.466 0.346 0.977
O 0.855 0.688 0.829
O 0.268 0.427 0.994
O 0.940 0.961 0.418
O 0.729 0.428 0.323
O 0.510 0.633 0.566
O 0.954 0.741 0.599
O 0.972 0.003 0.859
O 0.154 0.979 0.696
O 0.833 0.066 0.569
O 0.319 0.150 0.346
Ca has 5 to 7 O at 2.19–2.72 Å (uncounted ones from 2.74); Ge has 4 O at 1.73–1.80 Å; O–O contacts of 1.21–1.35 Å.

The relaxation of S74 on the coarser k-mesh, printed by the script:
step   energy/eV  volume/Å³  force/(eV/Å)  pressure/GPa  cycles
   1  -457.28543    866.622        0.4373          0.22      29
   2  -457.30168    852.392        0.4526         0.478      20
   3  -457.34887    842.881        0.1687         0.192      20
   4   -457.3462    842.258        0.1628         -0.15      17
   5  -457.36177     842.52        0.0455         0.002      13
   6  -457.36054    845.043        0.2165        -0.116      13
   7  -457.36406    845.122        0.0487        -0.073      13
   8  -457.36618    844.937        0.0971        -0.074      12
   9  -457.36847    842.486        0.0716        -0.036      13
  10  -457.37006    836.428        0.1292         0.004      17
  11  -457.37173    836.567        0.1571         0.019      12
  12  -457.36902    846.272        0.1419        -0.167      20
  13  -457.37396    841.221        0.0743        -0.055      16
  14  -457.37558     839.79        0.1276        -0.079      13
  15  -457.37714    835.633        0.0943        -0.031      17
  16  -457.36909    830.514        1.2359        -0.157      17
  17  -457.37927    832.984        0.1284         0.022      13
  18  -457.37358    831.019        1.0493         -0.13      14
  19  -457.38354    835.076        0.1171         0.051      13
  20  -457.37731    840.297        1.0832        -0.153      19
  21  -457.38615    839.304        0.2576        -0.048      12
  22  -457.38587    839.304        0.2644        -0.061      38
  23   -457.3763    824.851        0.2317         0.258      20
  24  -457.39019    835.677        0.0691             0      20
  25  -457.39219    834.253        0.4474         0.001      12
  26  -457.39699    831.436        0.4631         0.041      15
  27  -457.40104    833.746        0.1944         0.001      13
  28  -457.40573    837.991         0.415        -0.579      10
  29  -457.35072    830.774        2.6926        -0.255      16
  30  -457.38384    829.653        0.6909         0.268      16
  31  -457.40834     829.36        0.3302         0.151      12
  32  -457.40929    828.254        0.2333         0.162      12
  33  -457.41753     830.29        0.2057         0.089      13
  34  -457.42178    831.343        0.4546        -0.063      13
  35  -457.42628    832.236        0.4571        -0.067      13
  36  -457.43256    833.794        0.2222        -0.097      12
  37  -457.42811    835.018        1.1639         -0.21      12
  38  -457.42967    834.127        0.7081         0.032      12
  39  -457.44169    832.164        0.4635        -0.107      16
  40  -457.44519    829.447         0.418         -0.11      15
  41  -457.44971    823.136        0.2559         -0.01      18
  42  -457.45115    820.066        0.4432        -0.082      16
  43  -457.45309    822.323        0.3853         0.026      17
  44   -457.4478    825.111        0.6933        -0.392      10
  45  -457.45193    818.657        0.7039          0.13      17
  46  -457.45781    821.783        0.1226          -0.4      10
  47  -457.37801    815.971        3.0168         0.015      17
  48  -457.45692    820.567        0.2346         0.139      13
  49  -457.45861     820.47        0.2868         0.102      13
  50  -457.46026     821.15        0.2667         0.056      13
  51  -457.46236    821.787        0.1885         0.017      12
  52  -457.46564    822.529         0.048        -0.024      13
  53  -457.46688    823.527        0.2964        -0.241      10
  54  -457.46771    823.315        0.1486         0.011      13
  55  -457.46839    823.671        0.0423        -0.004      13
  56  -457.46881    823.979         0.088        -0.042      13
  57  -457.46902     824.16        0.0388        -0.015      13

VASP's OSZICAR for S74, on the final 4×3×2 k-mesh:
       N       E                     dE             d eps       ncg     rms          rms(c)
DAV:   1     0.835541035082E+04    0.83554E+04   -0.14020E+05 17495   0.311E+03
DAV:   2     0.192442161050E+04   -0.64310E+04   -0.60819E+04 15180   0.132E+03
DAV:   3    -0.190341252241E+03   -0.21148E+04   -0.20069E+04 18510   0.509E+02
DAV:   4    -0.580270218479E+03   -0.38993E+03   -0.37584E+03 20870   0.261E+02
DAV:   5    -0.623908427965E+03   -0.43638E+02   -0.42366E+02 21840   0.953E+01
DAV:   6    -0.628150346333E+03   -0.42419E+01   -0.41723E+01 22690   0.277E+01    0.730E+01
DAV:   7    -0.472868725595E+03    0.15528E+03   -0.64523E+01 21000   0.570E+01    0.492E+01
DAV:   8    -0.462117509188E+03    0.10751E+02   -0.55416E+01 22700   0.327E+01    0.428E+01
DAV:   9    -0.458857511197E+03    0.32600E+01   -0.43603E+01 23910   0.244E+01    0.365E+01
DAV:  10    -0.459462236932E+03   -0.60473E+00   -0.42081E+00 20500   0.994E+00    0.343E+01
DAV:  11    -0.459708506012E+03   -0.24627E+00   -0.35971E-01 20750   0.317E+00    0.317E+01
DAV:  12    -0.459776432703E+03   -0.67927E-01   -0.14550E+01 20230   0.218E+01    0.221E+01
DAV:  13    -0.459047030756E+03    0.72940E+00   -0.35280E+00 20615   0.886E+00    0.178E+01
DAV:  14    -0.458233721896E+03    0.81331E+00   -0.45521E+00 21740   0.843E+00    0.410E+00
DAV:  15    -0.458343573468E+03   -0.10985E+00   -0.57734E-01 20320   0.365E+00    0.408E+00
DAV:  16    -0.458208387846E+03    0.13519E+00   -0.97174E-02 22050   0.188E+00    0.368E+00
DAV:  17    -0.458014366271E+03    0.19402E+00   -0.13773E-01 20880   0.231E+00    0.270E+00
DAV:  18    -0.457826451239E+03    0.18792E+00   -0.16905E-01 20680   0.234E+00    0.173E+00
DAV:  19    -0.457776699098E+03    0.49752E-01   -0.91464E-02 21630   0.125E+00    0.136E+00
DAV:  20    -0.457710593932E+03    0.66105E-01   -0.17581E-02 21370   0.945E-01    0.109E+00
DAV:  21    -0.457512311916E+03    0.19828E+00   -0.18449E-01 20730   0.378E+00    0.747E-01
DAV:  22    -0.457507030277E+03    0.52816E-02   -0.14396E-01 21250   0.132E+00    0.539E-01
DAV:  23    -0.457494848635E+03    0.12182E-01   -0.17357E-02 22520   0.762E-01    0.425E-01
DAV:  24    -0.457481247490E+03    0.13601E-01   -0.14945E-02 21920   0.103E+00    0.373E-01
DAV:  25    -0.457479729275E+03    0.15182E-02   -0.16205E-02 22020   0.592E-01    0.281E-01
DAV:  26    -0.457479500511E+03    0.22876E-03   -0.54565E-03 20650   0.361E-01    0.236E-01
DAV:  27    -0.457478776266E+03    0.72424E-03   -0.19468E-03 21460   0.351E-01    0.185E-01
DAV:  28    -0.457478581823E+03    0.19444E-03   -0.21609E-03 20360   0.265E-01    0.187E-01
DAV:  29    -0.457478574995E+03    0.68284E-05   -0.58047E-04 21120   0.925E-02    0.185E-01
DAV:  30    -0.457478578655E+03   -0.36608E-05   -0.31131E-05 13560   0.302E-02
   1 F= -.45747858E+03 E0= -.45747858E+03  d E =-.114218E-10  mag=     8.0057

S27, as DFT relaxed it:
P1; a 5.784, b 8.283, c 17.631, α 95.4, β 97.3, γ 91.4
Ca 0.493 0.048 0.248
Ca 0.794 0.792 0.399
Ca 0.099 0.156 0.350
Ca 0.770 0.142 0.513
Ca 0.774 0.401 0.188
Ca 0.291 0.595 0.296
Ca 0.310 0.469 0.484
Ca 0.322 0.741 0.100
Ca 0.782 0.046 0.075
Ge 0.906 0.836 0.217
Ge 0.694 0.360 0.384
Ge 0.299 0.874 0.434
Ge 0.270 0.314 0.156
Kr 0.748 0.563 0.004
Kr 0.702 0.134 0.888
Kr 0.204 0.424 0.884
Kr 0.137 0.833 0.805
Kr 0.589 0.933 0.679
O 0.238 0.975 0.986
O 0.360 0.887 0.337
O 0.956 0.334 0.445
O 0.229 0.297 0.253
O 0.653 0.864 0.152
O 0.134 0.916 0.173
O 0.060 0.180 0.639
O 0.688 0.420 0.753
O 0.843 0.947 0.300
O 0.640 0.406 0.574
O 0.503 0.192 0.133
O 0.938 0.636 0.236
O 0.474 0.297 0.583
O 0.071 0.000 0.457
O 0.571 0.901 0.490
O 0.142 0.616 0.605
O 0.057 0.886 0.004
O 0.998 0.280 0.100
O 0.065 0.544 0.654
O 0.133 0.205 0.707
O 0.439 0.896 0.998
O 0.157 0.677 0.424
O 0.585 0.554 0.389
O 0.391 0.517 0.162
O 0.749 0.278 0.294
O 0.479 0.243 0.420
O 0.575 0.539 0.744
Ca has 5 to 7 O at 2.19–2.73 Å (uncounted ones from 2.77); Ge has 4 O at 1.74–1.80 Å; O–O contacts of 1.21–1.35 Å.

The relaxation of S27 on the coarser k-mesh, printed by the script:
step   energy/eV  volume/Å³  force/(eV/Å)  pressure/GPa  cycles
   1  -457.34462    866.041        0.4522         0.226       5
   2  -457.36227    852.385        0.4649         0.478      19
   3  -457.40263    840.565        0.1917         0.265      20
   4  -457.41414    842.817        0.3441        -0.097      13
   5   -457.4141    839.902        0.2902         0.014      16
   6   -457.4247    841.049        0.1204         0.045      14
   7  -457.42799    840.888        0.0498        -0.014      13
   8  -457.43049     839.01         0.115        -0.062      14
   9  -457.42877    829.518        0.5483        -0.062      18
  10  -457.43559    834.605        0.1822        -0.067      20
  11  -457.43732    833.911         0.414        -0.061      12
  12  -457.43975    832.691        0.2549         0.011      13
  13  -457.44252    831.834        0.0917         0.048      13
  14  -457.44182     831.23        0.5653        -0.116      16
  15  -457.44335    832.993        0.2919        -0.047      16
  16  -457.44495    831.477         0.532        -0.139      14
  17  -457.44452    831.477        0.5324        -0.144       5
  18  -457.43272    818.091        0.5035         0.204      19
  19  -457.44887    830.931        0.0464         -0.03      20
  20  -457.44961    831.749        0.0689         0.048      14
  21  -457.44942     835.35        0.1011         0.066      14
  22  -457.44977    836.936        0.0296        -0.202      11
  23  -457.44605     832.79        0.2425        -0.058      16
  24  -457.45009    833.087        0.1042        -0.034      13
  25  -457.45085     833.54        0.0171        -0.003      13

VASP's OSZICAR for S27, on the final 4×3×2 k-mesh:
       N       E                     dE             d eps       ncg     rms          rms(c)
DAV:   1    -0.457461148161E+03   -0.45746E+03   -0.39744E-05 13920   0.375E-02    0.536E-03
DAV:   2    -0.457461148922E+03   -0.76101E-06   -0.53104E-06 11310   0.161E-02    0.507E-03
DAV:   3    -0.457461149309E+03   -0.38672E-06   -0.26590E-06 11340   0.923E-03    0.555E-03
DAV:   4    -0.457461149625E+03   -0.31580E-06   -0.14675E-06 11130   0.863E-03    0.641E-03
DAV:   5    -0.457461149399E+03    0.22564E-06   -0.12812E-06 10905   0.127E-02
   1 F= -.45746115E+03 E0= -.45746115E+03  d E =-.727130E-26  mag=     8.0000

S16, as DFT relaxed it:
P1; a 5.767, b 8.262, c 17.600, α 84.5, β 89.6, γ 88.7
Ca 0.922 0.208 0.739
Ca 0.162 0.522 0.589
Ca 0.488 0.141 0.636
Ca 0.096 0.222 0.473
Ca 0.228 0.833 0.796
Ca 0.702 0.680 0.690
Ca 0.644 0.882 0.502
Ca 0.812 0.457 0.886
Ca 0.276 0.136 0.912
Ge 0.351 0.407 0.770
Ge 0.068 0.951 0.601
Ge 0.656 0.458 0.553
Ge 0.734 0.902 0.830
Kr 0.806 0.275 0.171
Kr 0.316 0.965 0.097
Kr 0.826 0.826 0.237
Kr 0.826 0.686 0.030
Kr 0.329 0.714 0.376
O 0.947 0.412 0.335
O 0.759 0.405 0.648
O 0.309 0.003 0.541
O 0.648 0.961 0.734
O 0.127 0.353 0.837
O 0.601 0.311 0.813
O 0.304 0.141 0.282
O 0.781 0.090 0.402
O 0.254 0.329 0.688
O 0.319 0.538 0.201
O 0.484 0.911 0.886
O 0.373 0.616 0.750
O 0.308 0.522 0.133
O 0.418 0.341 0.530
O 0.905 0.455 0.496
O 0.759 0.176 0.998
O 0.575 0.277 0.980
O 0.857 0.704 0.822
O 0.961 0.255 0.987
O 0.949 0.978 0.416
O 0.747 0.458 0.330
O 0.517 0.650 0.564
O 0.959 0.758 0.596
O 0.976 0.017 0.852
O 0.154 0.997 0.691
O 0.838 0.082 0.565
O 0.336 0.172 0.347
Ca has 5 to 7 O at 2.19–2.74 Å (uncounted ones from 2.83); Ge has 4 O at 1.74–1.80 Å; O–O contacts of 1.21–1.35 Å.

The relaxation of S16 on the coarser k-mesh, printed by the script:
step   energy/eV  volume/Å³  force/(eV/Å)  pressure/GPa  cycles
   1  -457.38709    859.386        0.4343         0.217      44
   2   -457.4077    846.103        0.4468         0.456      20
   3  -457.45071    834.149        0.2558         0.297      36
   4  -457.46414     835.29        0.2786        -0.015      12
   5  -457.46694     835.98        0.2044        -0.036      13
   6  -457.47281    837.856        0.1072         0.016      13
   7  -457.47413    838.816        0.0677        -0.061      13
   8  -457.47577    836.669        0.1203        -0.041      12
   9  -457.47677    831.351        0.2643        -0.014      15
  10  -457.47803    830.155        0.1301          0.04      13
  11  -457.47931    834.039        0.0889        -0.535      11
  12  -457.47839    830.277        0.1434         0.047      15
  13  -457.48014    830.794        0.1393         0.008      13
  14  -457.48119     831.67        0.0622         0.037      14
  15  -457.48205     833.45        0.2558         0.024      13
  16  -457.48311    835.104        0.1425        -0.227      10
  17  -457.48154    834.238        0.2144         0.113      13
  18  -457.48326    834.387        0.0479         0.047      12
  19  -457.48348    834.268         0.063         0.038      12
  20  -457.48365    834.439        0.0301         0.027      14

VASP's OSZICAR for S16, on the final 4×3×2 k-mesh:
       N       E                     dE             d eps       ncg     rms          rms(c)
DAV:   1     0.876901696582E+04    0.87690E+04   -0.13542E+05 16768   0.310E+03
DAV:   2     0.207128748868E+04   -0.66977E+04   -0.63573E+04 14952   0.127E+03
DAV:   3    -0.144366071832E+03   -0.22157E+04   -0.20963E+04 18496   0.517E+02
DAV:   4    -0.575345290900E+03   -0.43098E+03   -0.41339E+03 20800   0.268E+02
DAV:   5    -0.622800113054E+03   -0.47455E+02   -0.45686E+02 21416   0.101E+02
DAV:   6    -0.627986379514E+03   -0.51863E+01   -0.50679E+01 22464   0.300E+01    0.728E+01
DAV:   7    -0.473190477643E+03    0.15480E+03   -0.45785E+01 21184   0.577E+01    0.493E+01
DAV:   8    -0.462231425537E+03    0.10959E+02   -0.76654E+01 22640   0.332E+01    0.429E+01
DAV:   9    -0.459008825053E+03    0.32226E+01   -0.31264E+01 23616   0.248E+01    0.358E+01
DAV:  10    -0.459845763450E+03   -0.83694E+00   -0.43379E+00 20264   0.101E+01    0.346E+01
DAV:  11    -0.459853286223E+03   -0.75228E-02   -0.47102E-01 20552   0.357E+00    0.297E+01
DAV:  12    -0.458678427426E+03    0.11749E+01   -0.98352E+00 19768   0.163E+01    0.974E+00
DAV:  13    -0.458524437398E+03    0.15399E+00   -0.18978E+00 22088   0.737E+00    0.688E+00
DAV:  14    -0.458424472731E+03    0.99965E-01   -0.54467E-01 21352   0.325E+00    0.531E+00
DAV:  15    -0.458219268002E+03    0.20520E+00   -0.18968E-01 22416   0.230E+00    0.408E+00
DAV:  16    -0.457961138351E+03    0.25813E+00   -0.28158E-01 22304   0.326E+00    0.222E+00
DAV:  17    -0.457825807295E+03    0.13533E+00   -0.19322E-01 22320   0.238E+00    0.131E+00
DAV:  18    -0.457675956306E+03    0.14985E+00   -0.12079E-01 20848   0.244E+00    0.663E-01
DAV:  19    -0.457620624068E+03    0.55332E-01   -0.97162E-02 21648   0.135E+00    0.516E-01
DAV:  20    -0.457564880501E+03    0.55744E-01   -0.33949E-02 21160   0.111E+00    0.376E-01
DAV:  21    -0.457492942391E+03    0.71938E-01   -0.10939E-01 21240   0.258E+00    0.557E-01
DAV:  22    -0.457494153845E+03   -0.12115E-02   -0.81107E-02 21224   0.103E+00    0.383E-01
DAV:  23    -0.457494108712E+03    0.45132E-04   -0.13502E-02 20960   0.448E-01    0.385E-01
DAV:  24    -0.457493982689E+03    0.12602E-03   -0.18666E-03 21104   0.224E-01    0.325E-01
DAV:  25    -0.457493937554E+03    0.45135E-04   -0.21232E-03 19096   0.245E-01    0.210E-01
DAV:  26    -0.457493946449E+03   -0.88954E-05   -0.83931E-04 21416   0.121E-01    0.164E-01
DAV:  27    -0.457493929731E+03    0.16718E-04   -0.13808E-04 17680   0.646E-02    0.129E-01
DAV:  28    -0.457493952257E+03   -0.22526E-04   -0.14528E-04 15600   0.714E-02    0.786E-02
DAV:  29    -0.457493912309E+03    0.39948E-04   -0.16523E-04 17048   0.722E-02    0.392E-02
DAV:  30    -0.457493913831E+03   -0.15218E-05   -0.61683E-05 14232   0.335E-02
   1 F= -.45749391E+03 E0= -.45749391E+03  d E =-.471714E-31  mag=     7.9990

S50, as DFT relaxed it:
P1; a 5.802, b 8.283, c 17.069, α 78.0, β 88.6, γ 88.7
Ca 0.073 0.954 0.768
Ca 0.840 0.736 0.610
Ca 0.513 0.088 0.661
Ca 0.913 0.113 0.491
Ca 0.768 0.292 0.830
Ca 0.298 0.514 0.718
Ca 0.362 0.434 0.522
Ca 0.176 0.612 0.923
Ca 0.704 0.909 0.948
Ge 0.648 0.734 0.800
Ge 0.933 0.301 0.625
Ge 0.350 0.826 0.574
Ge 0.256 0.198 0.863
Kr 0.681 0.429 0.004
Kr 0.669 0.936 0.159
Kr 0.611 0.691 0.377
Kr 0.179 0.213 0.087
Kr 0.765 0.418 0.215
O 0.198 0.815 0.045
O 0.245 0.816 0.674
O 0.696 0.289 0.563
O 0.338 0.204 0.762
O 0.872 0.748 0.867
O 0.401 0.801 0.847
O 0.995 0.012 0.344
O 0.201 0.316 0.414
O 0.746 0.867 0.713
O 0.144 0.715 0.242
O 0.504 0.148 0.920
O 0.626 0.539 0.779
O 0.262 0.604 0.225
O 0.590 0.957 0.550
O 0.105 0.867 0.515
O 0.484 0.109 0.364
O 0.388 0.737 0.024
O 0.140 0.402 0.858
O 0.604 0.208 0.387
O 0.039 0.417 0.432
O 0.005 0.740 0.031
O 0.487 0.627 0.585
O 0.044 0.496 0.621
O 0.013 0.071 0.887
O 0.840 0.195 0.719
O 0.164 0.194 0.587
O 0.084 0.045 0.278
Ca has 5 to 7 O at 2.19–2.73 Å (uncounted ones from 2.77); Ge has 4 O at 1.74–1.80 Å; O–O contacts of 1.21–1.35 Å.

The relaxation of S50 on the coarser k-mesh, printed by the script:
step   energy/eV  volume/Å³  force/(eV/Å)  pressure/GPa  cycles
   1  -457.28901    877.073        0.5829         0.239      27
   2  -457.29768     863.32        0.6072         0.498      19
   3  -457.35074    855.473        0.4838         0.432      17
   4  -457.38659     848.02        0.1269         0.165      18
   5  -457.40013    844.223        0.1249        -0.104      17
   6  -457.41057     835.92        0.1251        -0.039      18
   7  -457.42155    829.939        0.1886        -0.006      17
   8  -457.43208    822.872        0.1919         0.059      18
   9  -457.44283    816.758        0.1894         0.067      18
  10   -457.4546    810.146        0.1781         0.098      18
  11  -457.46368    804.495        0.1683         0.101      18
  12  -457.46938    801.167        0.1587         0.038      17
  13  -457.46917    797.326        0.1056        -0.001      17
  14  -457.47585    798.968        0.1414         -0.01      13
  15  -457.47602    806.869        0.0645        -0.129      19
  16  -457.47577    806.869        0.0651        -0.136      27
  17   -457.4659    793.639        0.0992         0.248      18
  18  -457.47956    802.306        0.0462         0.024      19
  19  -457.48078    801.662        0.0699         0.066      13
  20  -457.48283    801.837        0.0285         0.025      13

VASP's OSZICAR for S50, on the final 4×3×2 k-mesh:
       N       E                     dE             d eps       ncg     rms          rms(c)
DAV:   1     0.839934942085E+04    0.83993E+04   -0.14010E+05 17500   0.314E+03
DAV:   2     0.195815551234E+04   -0.64412E+04   -0.60781E+04 15000   0.134E+03
DAV:   3    -0.180148591756E+03   -0.21383E+04   -0.20239E+04 18530   0.511E+02
DAV:   4    -0.579619360425E+03   -0.39947E+03   -0.38496E+03 20885   0.263E+02
DAV:   5    -0.623926864433E+03   -0.44308E+02   -0.43010E+02 21770   0.973E+01
DAV:   6    -0.628228916663E+03   -0.43021E+01   -0.42433E+01 22700   0.280E+01    0.729E+01
DAV:   7    -0.473386043560E+03    0.15484E+03   -0.70541E+01 21150   0.573E+01    0.492E+01
DAV:   8    -0.461906661760E+03    0.11479E+02   -0.51666E+01 22450   0.332E+01    0.409E+01
DAV:   9    -0.459107984167E+03    0.27987E+01   -0.28307E+01 23950   0.235E+01    0.357E+01
DAV:  10    -0.459229938641E+03   -0.12195E+00   -0.59239E+00 22030   0.105E+01    0.302E+01
DAV:  11    -0.459519104365E+03   -0.28917E+00   -0.24470E+00 20000   0.786E+00    0.242E+01
DAV:  12    -0.460629675412E+03   -0.11106E+01   -0.16115E+01 20560   0.168E+01    0.308E+01
DAV:  13    -0.460002130325E+03    0.62755E+00   -0.28757E+00 20315   0.675E+00    0.207E+01
DAV:  14    -0.458965576175E+03    0.10366E+01   -0.15477E+00 19950   0.462E+00    0.167E+01
DAV:  15    -0.457495863104E+03    0.14697E+01   -0.70219E+00 21395   0.934E+00    0.590E+00
DAV:  16    -0.457966868386E+03   -0.47101E+00   -0.95268E-01 19360   0.403E+00    0.460E+00
DAV:  17    -0.458219353968E+03   -0.25249E+00   -0.41634E-01 20790   0.196E+00    0.371E+00
DAV:  18    -0.458168174034E+03    0.51180E-01   -0.91156E-02 20720   0.120E+00    0.290E+00
DAV:  19    -0.457808901966E+03    0.35927E+00   -0.30148E-01 19850   0.332E+00    0.210E+00
DAV:  20    -0.457671588098E+03    0.13731E+00   -0.21476E-01 20860   0.233E+00    0.269E+00
DAV:  21    -0.457651036491E+03    0.20552E-01   -0.85146E-02 20740   0.141E+00    0.248E+00
DAV:  22    -0.457602168577E+03    0.48868E-01   -0.45771E-02 20770   0.142E+00    0.178E+00
DAV:  23    -0.457556148899E+03    0.46020E-01   -0.74296E-02 21570   0.164E+00    0.127E+00
DAV:  24    -0.457533102617E+03    0.23046E-01   -0.58908E-02 21260   0.106E+00    0.778E-01
DAV:  25    -0.457520997110E+03    0.12106E-01   -0.16174E-02 21690   0.560E-01    0.678E-01
DAV:  26    -0.457516887641E+03    0.41095E-02   -0.33801E-03 21750   0.247E-01    0.610E-01
DAV:  27    -0.457506357187E+03    0.10530E-01   -0.51813E-03 18640   0.369E-01    0.453E-01
DAV:  28    -0.457496752542E+03    0.96046E-02   -0.14282E-02 20040   0.583E-01    0.369E-01
DAV:  29    -0.457496204509E+03    0.54803E-03   -0.54902E-03 20450   0.238E-01    0.301E-01
DAV:  30    -0.457494726971E+03    0.14775E-02   -0.12366E-03 19000   0.166E-01    0.196E-01
DAV:  31    -0.457493919144E+03    0.80783E-03   -0.16065E-03 19210   0.196E-01    0.912E-02
DAV:  32    -0.457493771234E+03    0.14791E-03   -0.85394E-04 21150   0.119E-01    0.612E-02
DAV:  33    -0.457493787961E+03   -0.16727E-04   -0.17493E-04 16900   0.547E-02    0.531E-02
DAV:  34    -0.457493750536E+03    0.37425E-04   -0.55548E-05 15120   0.449E-02    0.417E-02
DAV:  35    -0.457493716358E+03    0.34178E-04   -0.93877E-05 16590   0.470E-02    0.172E-02
DAV:  36    -0.457493709786E+03    0.65722E-05   -0.47198E-05 14270   0.283E-02
   1 F= -.45749371E+03 E0= -.45749371E+03  d E =-.144183E-28  mag=     8.0005
